# Optical properties: Rb3Li2Tl2Ag2Sb9O27, polymorph S6

The nominal charges in Rb3Li2Tl2Ag2Sb9O27 are Rb +1, Li +1, Tl +1, Ag +1, Sb +5 and O -2.

Optical properties of Rb3Li2Tl2Ag2Sb9O27 in polymorph S6
Structure: S6 (P1), 45 atoms
Method: independent electrons in r²SCAN+rVV10, shifted by 0.76 eV to HSE06's gap
Left out: excitons, local fields (not in the ±; a field response has them), transitions that need a phonon, spin–orbit coupling in the spectrum, bands over 25 eV up
Not converged: absorption just above the edge, and so its onset and a film's efficiency


VASP, diagonal of the static dielectric tensor before the shift (principal values and birefringence use the whole tensor)
     E(ev)        X           Y           Z
    0.000000    3.804075    3.993227    3.842038

VASP, HSE06's levels at the band edges (eV)
 k-point     4 :       0.5000    0.5000    0.0000
  band No.  band energies     occupation
    198       2.2113      2.00000
    199       2.6404      2.00000
    200       5.9184      0.00000
    201       6.9670      0.00000
 k-point     1 :       0.0000    0.0000    0.0000
  band No.  band energies     occupation
    198       1.8842      2.00000
    199       2.5844      2.00000
    200       5.4504      0.00000
    201       6.7868      0.00000

Direct transitions in r²SCAN+rVV10, with oscillator strengths f along x, y, z
lowest: 2.071 eV at Γ, (O p 53%, Tl s 24% and Ag d 18%) → (O p 32%, Sb s 30%, O s 14% and Tl s 11%), f = 0.0167, 0.0002, 0.0418
lowest with f ≥ 0.05: 2.358 eV at (0.333, 0.333, 0), (O p 52%, Tl s 27% and Ag d 16%) → (O p 36%, Sb s 23% and O s 13%), f = 0.0802, 0.1144, 0.0183

First and highest prominent peaks of the mean ε₂ below 13 eV
8.82 eV: 3.58, O p → O p 22% and O p → Sb p 12%
10.70 eV: 3.53, O p → O p 21% and O p → Sb p 13%

Colour of daylight after 10 µm (CIELAB)
after the shift: L* 100, a* -8, b* 14
with no shift: L* 51, a* 84, b* 88

Values (± is the change between k-meshes, and at least the last digit)
Gap in r²SCAN+rVV10 (eV): 2.05
Gap in HSE06 (eV): 2.81 ± 0.06
Least direct gap after the shift (eV): 2.83 ± 0.06
Gap in HSE06 with r²SCAN's spin–orbit change (eV): 2.80 ± 0.06
Mean electronic permittivity after the shift: 3.61 ± 0.02
Most that the missing bands could add to it, by the sum rule: 0.69
Mean permittivity with no shift: 3.88
Mean index at 589 nm: 1.968 ± 0.008
Birefringence at 589 nm without local fields: 0.095 ± 0.004
Abbe number: 15 ± 1
Energy at which absorption first reaches 1 per µm (eV): 2.96 ± 0.08
Absorption 0.5 eV above the least direct gap (1/µm): 5.8 ± 2.4
Exciton's radius in the hydrogen model (Å): 2.2 (under the model's least radius, 8; binding: no value)
Ideal solar efficiency of a 500 nm film (%): 5.0 ± 0.8
Solar limit of a perfect absorber with the same gap (%): 7.0 ± 0.8



Wall time and hardware
Rough PBE steps, only to start the orbitals (for the spectrum), in VASP at 600 eV, 45 atoms of S6 (P1), 8 k-points, 240 bands: 528 s on 16 CPU cores (AMD EPYC)
r²SCAN+rVV10, self-consistent (for the spectrum), in VASP at 600 eV, 45 atoms of S6 (P1), 8 k-points, 240 bands: 521 s on 16 CPU cores (AMD EPYC)
r²SCAN+rVV10, dielectric function at the held density (for the spectrum), in VASP at 600 eV, 45 atoms of S6 (P1), 8 k-points, 400 bands: 816 s on 16 CPU cores (AMD EPYC)
r²SCAN+rVV10, dielectric function at the held density (for the spectrum), in VASP at 600 eV, 45 atoms of S6 (P1), 19 k-points, 400 bands: 1807 s on 16 CPU cores (AMD EPYC)
r²SCAN+rVV10, dipoles at single k-points at the held density (for the spectrum), in VASP at 600 eV, 45 atoms of S6 (P1), 2 k-points, 256 bands: 229 s on 16 CPU cores (AMD EPYC)
Rough PBE steps, only to start the orbitals (for HSE06's gap; the 3 starts that it took to settle the electrons), in VASP at 500 eV, 45 atoms of S6 (P1), 8 k-points, 240 bands: 1418 s on 16 CPU cores (AMD EPYC)
r²SCAN, self-consistent (for HSE06's gap; the 4 passes that it took to settle the electrons), in VASP at 500 eV, 45 atoms of S6 (P1), 8 k-points, 240 bands: 3659 s on 16 CPU cores (AMD EPYC)
r²SCAN, continued with the band edges' points (for HSE06's gap), in VASP at 500 eV, 45 atoms of S6 (P1), 9 k-points, 240 bands: 356 s on 16 CPU cores (AMD EPYC)
HSE06, self-consistent from converged r²SCAN orbitals (for HSE06's gap), in VASP at 500 eV, 45 atoms of S6 (P1), 9 k-points, 216 bands: 8458 s on 16 CPU cores (AMD EPYC)
Rough PBE steps, only to start the orbitals (for the error bar of HSE06's gap; the 2 starts that it took to settle the electrons), in VASP at 500 eV, 45 atoms of S6 (P1), 2 k-points, 240 bands: 387 s on 16 CPU cores (AMD EPYC)
r²SCAN, self-consistent (for the error bar of HSE06's gap; the 2 passes that it took to settle the electrons), in VASP at 500 eV, 45 atoms of S6 (P1), 2 k-points, 240 bands: 612 s on 16 CPU cores (AMD EPYC)
r²SCAN, continued with the band edges' points (for the error bar of HSE06's gap), in VASP at 500 eV, 45 atoms of S6 (P1), 3 k-points, 240 bands: 186 s on 16 CPU cores (AMD EPYC)
HSE06, self-consistent from converged r²SCAN orbitals (for the error bar of HSE06's gap), in VASP at 500 eV, 45 atoms of S6 (P1), 3 k-points, 224 bands: 1773 s on 16 CPU cores (AMD EPYC)
Rough PBE steps, only to start the orbitals (for the spin–orbit change), in VASP at 500 eV, 45 atoms of S6 (P1), 8 k-points, 240 bands: 343 s on 16 CPU cores (AMD EPYC)
r²SCAN, self-consistent (for the spin–orbit change), in VASP at 500 eV, 45 atoms of S6 (P1), 8 k-points, 240 bands: 318 s on 16 CPU cores (AMD EPYC)
r²SCAN, continued with the band edges' points (for the spin–orbit change), in VASP at 500 eV, 45 atoms of S6 (P1), 9 k-points, 240 bands: 362 s on 16 CPU cores (AMD EPYC)
Rough PBE steps, only to start the orbitals of spinors (for the spin–orbit change), in VASP at 500 eV, 45 atoms of S6 (P1), 8 k-points, 480 bands: 1852 s on 16 CPU cores (AMD EPYC)
r²SCAN with spin–orbit coupling, self-consistent (for the spin–orbit change), in VASP at 500 eV, 45 atoms of S6 (P1), 8 k-points, 480 bands: 3203 s on 16 CPU cores (AMD EPYC)
r²SCAN with spin–orbit coupling, continued with the band edges' points (for the spin–orbit change), in VASP at 500 eV, 45 atoms of S6 (P1), 9 k-points, 480 bands: 1431 s on 16 CPU cores (AMD EPYC)

Further known sources of error: the limited number of empty bands.
